# The study of a defect in HSE06 for S1: Ba4SnW3O14

Its self-consistent runs, the preliminary ones and those for corrections included. Energies and band edges depend on the cutoff and k-points, and different programs and functionals share no zero. A gap that is reported also takes in k-points off these meshes
| Program | Functional | Cutoff (eV) | Cell | Å³/atom | k-points | Energy (eV) | Band edges on its mesh (eV) | Pressure (GPa) | Largest force (eV/Å) |
| --- | --- | --- | --- | --- | --- | --- | --- | --- | --- |
| Our DFT code | r2scan+rvv10 | 500 | Ba4Sn1W3O14 | 15.258 | 12 | −69049.03741 | 8.7145 11.7086 | −0.431 | 0.1227 |
| Our DFT code | r2scan+rvv10 | 500 | Ba4Sn1W3O14 | 15.211 | 12 | −69049.03926 | 8.7697 11.7649 | −0.004 | 0.0035 |
| Our DFT code | r2scan+rvv10 | 500 | Ba4Sn1W3O14 | 15.211 | 44 | −69049.03928 | 8.7681 11.7649 | −0.004 | 0.0034 |
| Our DFT code | r2scan (the frozen core as stored) | 500 | Ba4Sn1W3O14 | 15.211 | 12 | −69071.87210 | 8.7906 11.7937 | 1.291 | 0.0624 |
| Our DFT code | r2scan (the frozen core as stored) | 500 | Ba4Sn1W3O14 | 15.211 | 44 | −69071.87212 | 8.7890 11.7937 | 1.291 | 0.0624 |
| Our DFT code | r2scan (the frozen core as stored) | 500 | Ba4Sn1W3O14 | 15.211 | 44 | −69071.87212 | 8.7890 11.7937 |  |  |
| Our DFT code | hse06 (the frozen core as stored) | 500 | Ba4Sn1W3O14 | 15.211 | 12 | −68963.50125 | 8.3625 12.0717 |  |  |
| Our DFT code | r2scan (the frozen core as stored) | 500 | Ba4Sn1W3O14 | 15.211 | 24 | −69071.87211 | 8.7807 11.7937 | 1.291 | 0.0624 |
| VASP | r2scan | 420 | Ba4Sn1W3O14 | 15.211 | 24 | −427.22795 |  | 0.659 | 0.1522 |
| VASP | r2scan+rvv10 | 420 | Ba4Sn1W3O14 | 15.211 | 24 | −423.13755 |  | −0.437 | 0.2104 |
| Our DFT code | r2scan | 500 | Ba4Sn1W3O14 | 15.211 | 12 | −69071.85781 | 8.7931 11.7967 | 1.346 | 0.0488 |
| Our DFT code | r2scan | 500 | Ba4Sn1W3O14 | 15.211 | 44 | −69071.85783 | 8.7915 11.7967 | 1.346 | 0.0488 |
| Our DFT code | r2scan | 500 | Ba4Sn1W3O14 | 15.211 | 12 | −69071.85781 | 8.7931 11.7967 |  |  |

Its other runs
| Program | Run | Functional | Cutoff or basis | Atoms | k-mesh | Charge | Energy (eV) | Levels round the gap (eV) |
| --- | --- | --- | --- | --- | --- | --- | --- | --- |
| VASP | supercell | pbesol | 300 eV | 88 | one point |  | −728.70074 | 2.471 2.479 5.281 5.301 |
| VASP | supercell | pbesol | 300 eV | 88 | one point | -1 | −721.28498 | 2.343 2.396 5.154 5.166 |
| VASP | supercell | pbesol | 300 eV | 88 | one point | -1 | −721.07094 | 2.325 2.378 5.139 5.167 |
| VASP | supercell | pbesol | 300 eV | 88 | one point | -1 | −721.28175 | 2.338 2.365 5.143 5.176 |
| VASP | supercell | pbesol | 300 eV | 88 | one point | +1 | −727.64530 | 2.234 2.295 4.502 5.082 |
| VASP | supercell | pbesol | 300 eV | 88 | one point | +1 | −726.93116 | 2.250 2.352 4.062 5.047 |
| VASP | supercell | pbesol | 300 eV | 88 | one point | +1 | −725.32800 | 2.300 2.361 4.402 4.853 |
| VASP | supercell | pbesol | 300 eV | 88 | one point | -1 | −720.71557 | 2.329 2.759 5.112 5.155 |
| VASP | supercell | pbesol | 300 eV | 88 | one point |  | −723.91386 | 2.357 2.494 5.111 5.149; 2.271 2.362 3.057 5.124 |
| VASP | supercell | pbesol | 300 eV | 88 | one point |  | −723.91745 | 2.306 3.140 5.110 5.151; 2.238 2.308 3.740 5.114 |
| VASP | supercell | pbesol | 300 eV | 88 | one point |  | −723.91613 | 2.340 2.500 5.112 5.148; 2.274 2.344 3.062 5.125 |
| VASP | supercell | r2scan+rvv10 | 420 eV | 88 | one point |  | −1692.67848 | 2.334 2.353 5.485 5.500 |
| VASP | supercell | r2scan+rvv10 | 420 eV | 88 | one point | -1 | −1665.63154 | 2.199 2.233 5.338 5.366 |
| VASP | supercell | r2scan+rvv10 | 420 eV | 88 | one point | +1 | −1671.72719 | 2.097 2.161 4.669 5.243 |
| VASP | supercell | r2scan+rvv10 | 420 eV | 88 | one point |  | −1668.05589 | 2.179 2.874 5.276 5.331; 2.103 2.181 3.971 5.279 |
| VASP | supercell distorted for a carrier | pbesol | 300 eV | 88 | one point | -1 | −720.69705 | 2.265 3.487 5.095 5.138 |
| VASP | supercell distorted for a carrier | pbesol | 300 eV | 88 | one point | -1 | −720.67655 | 2.247 3.524 5.107 5.136 |
| VASP | supercell distorted for a carrier | pbesol | 300 eV | 88 | one point | -1 | −720.65810 | 2.271 3.469 5.090 5.126 |
| VASP | supercell distorted for a carrier | pbesol | 300 eV | 88 | one point | -1 | −720.68664 | 2.245 3.502 5.099 5.146 |
| VASP | supercell distorted for a carrier | pbesol | 300 eV | 88 | one point | -1 | −720.62717 | 2.252 3.499 5.093 5.127 |
| VASP | supercell distorted for a carrier | r2scan+rvv10 | 420 eV | 88 | one point | -1 | −1664.93304 | 2.111 3.527 5.288 5.318 |
| VASP | supercell distorted for a carrier | r2scan+rvv10 | 420 eV | 88 | one point | -1 | −1664.96066 | 2.103 3.498 5.273 5.324 |
| VASP | supercell | pbesol | 300 eV | 88 | one point | -1 | −721.28356 | 2.345 2.372 5.141 5.172 |
| VASP | supercell | pbesol | 300 eV | 88 | one point | -1 | −721.28241 | 2.337 2.369 5.142 5.175 |
| VASP | supercell | pbesol | 300 eV | 88 | one point |  | −728.69619 | 2.471 2.482 5.283 5.303 |
| VASP | supercell | hse06 | 420 eV | 88 | one point | +1 | −837.68369 | 1.687 1.755 4.986 5.531 |
| VASP | supercell | hse06 | 420 eV | 88 | one point |  | −838.52553 | 1.919 1.955 5.766 5.774 |
| VASP | supercell | hse06 | 420 eV | 88 | one point |  | −833.88069 | 1.773 2.497 5.563 5.620; 1.690 1.775 4.222 5.567 |
| VASP | supercell | hse06 | 420 eV | 88 | one point | -1 | −831.31641 | 1.784 1.831 5.619 5.650 |
| VASP | supercell | hse06 | 420 eV | 88 | one point |  | −833.90759 | 1.755 1.826 5.587 5.620; 1.753 1.823 3.368 5.601 |
